# The removal of an element for F1-1: KGdAl8O14

Its self-consistent runs, the preliminary ones and those for corrections included. Energies and band edges depend on the cutoff and k-points, and different programs and functionals share no zero
| Program | Functional | Cutoff (eV) | Cell | Å³/atom | k-points | Energy (eV) | Pressure (GPa) | Largest force (eV/Å) |
| --- | --- | --- | --- | --- | --- | --- | --- | --- |
| VASP | r2scan+rvv10 (spin) | 500 | Gd2Al16O28 | 11.442 | 7 | −496.86634 |  | 0.3374 |
| VASP | r2scan+rvv10 (spin) | 600 | Gd2Al16O28 | 11.408 | 15 | −496.96728 | 0.022 | 0.0084 |
| VASP | r2scan+rvv10 (spin) | 500 | Gd2Al16O28 | 11.408 | 14 | −496.79707 |  | 0.0894 |
| VASP | r2scan+rvv10 (spin) | 500 | Gd2Al16O28 | 11.408 | 14 | −496.92194 |  | 0.0259 |
| VASP | r2scan+rvv10 (spin) | 600 | Gd2Al16O28 | 11.408 | 36 | −496.96769 | 0.015 | 0.0074 |
| VASP | r2scan+rvv10 (spin) | 600 | Gd2Al16O28 | 11.405 | 15 | −496.84742 | 0.001 | 0.0106 |
| VASP | r2scan+rvv10 (spin) | 600 | Gd2Al16O28 | 11.405 | 36 | −496.84729 | −0.004 | 0.0110 |
| VASP | r2scan+rvv10 (spin) | 500 | O8 | 12.975 | 12 | −45.84282 |  | 0.6843 |
| VASP | r2scan+rvv10 (spin) | 600 | O8 | 16.455 | 12 | −46.56322 | 0.073 | 0.0369 |
| VASP | r2scan+rvv10 (spin) | 600 | O8 | 16.382 | 9 | −46.56355 | 0.006 | 0.0039 |
| VASP | r2scan+rvv10 | 500 | O8 | 16.382 | 9 | −40.87446 |  | 0.2180 |
| VASP | r2scan+rvv10 (spin) | 500 | O8 | 16.382 | 9 | −46.54379 |  | 0.1064 |
| VASP | r2scan+rvv10 (spin) | 500 | O8 | 16.382 | 9 | −46.54180 |  | 0.0977 |
| VASP | r2scan+rvv10 (spin) | 500 | O16 | 16.382 | 9 | −93.07050 |  | 0.0943 |
| VASP | r2scan+rvv10 (spin) | 500 | O16 | 16.382 | 10 | −93.08611 |  | 0.0902 |
| VASP | r2scan+rvv10 (spin) | 600 | O8 | 16.382 | 26 | −46.56329 | −0.103 | 0.0045 |
| VASP | r2scan+rvv10 (spin) | 500 | O8 | 12.975 | 24 | −45.84319 |  | 0.6848 |
| VASP | r2scan+rvv10 (spin) | 500 | O8 | 12.975 | 24 | −46.15198 |  | 0.6853 |
| VASP | r2scan+rvv10 (spin) | 500 | O16 | 12.975 | 22 | −92.15458 |  | 0.7489 |
| VASP | r2scan+rvv10 (spin) | 500 | Al4O6 | 8.514 | 13 | −95.09788 |  | 0.0294 |
| VASP | r2scan+rvv10 | 600 | Al4O6 | 8.441 | 10 | −95.10422 | 0.030 | 0.0027 |
| VASP | r2scan+rvv10 | 600 | Al4O6 | 8.441 | 32 | −95.10554 | 0.064 | 0.0028 |
| VASP | r2scan+rvv10 (spin) | 500 | Gd4Al4O12 | 10.325 | 10 | −330.23234 |  | 0.0381 |
| VASP | r2scan+rvv10 (spin) | 600 | Gd4Al4O12 | 10.267 | 8 | −330.27771 | 0.022 | 0.0041 |
| VASP | r2scan+rvv10 (spin) | 500 | Gd4Al4O12 | 10.267 | 10 | −330.24620 |  | 0.0051 |
| VASP | r2scan+rvv10 (spin) | 500 | Gd4Al4O12 | 10.267 | 10 | −330.23663 |  | 0.0046 |
| VASP | r2scan+rvv10 (spin) | 500 | Gd4Al4O12 | 10.267 | 10 | −330.24016 |  | 0.0046 |
| VASP | r2scan+rvv10 (spin) | 600 | Gd4Al4O12 | 10.267 | 26 | −330.28981 | −0.015 | 0.0049 |
| VASP | r2scan+rvv10 (spin) | 600 | Gd2Al16O28 | 11.408 | 36 | −496.96765 | 0.069 | 0.0107 |
